# Thermal expansion and heat capacity: NaZn6Cu6Ag5I24, polymorph S875

The nominal charges in NaZn6Cu6Ag5I24 are Na +1, Zn +2, Cu +1, Ag +1 and I -1.

Thermal expansion and heat capacity of polymorph S875, from harmonic phonons in the learned potential
| At 300 K | Value | Error bar | The bar covers |
| --- | --- | --- | --- |
| Volume expansion, first order (10⁻⁶/K) | 61.4 | ±6.8 | supercell, mesh and strain; the two theories |
| Volume expansion, quasi-harmonic over volume (10⁻⁶/K) | 68.2 | ±6.8 | the two theories; the fit's range |
| Grüneisen parameter, αBV/Cv | 1.01 | ±0.11 | supercell, mesh and strain; the two theories |
| Cp (J/(K mol of atoms)) | 24.84 | ±0.10 | supercell, mesh and strain; the expansion's bar |
| Vibrational entropy (J/(K mol of atoms)) | 49.36 | ±0.05 | supercell, mesh and strain |
| Static bulk modulus (GPa) | 20.5 | ±0.1 | supercell, mesh and strain |
| Bulk modulus, quasi-harmonic over volume (GPa) | 18.1 | ±0.1 | the fit's range |
| Cp (J/(g K)) | 0.238 | ±0.001 | supercell, mesh and strain; the expansion's bar |
| Debye temperature of the hot limit, from the mean square frequency (K) | 204 | not calculated | nothing |

Linear expansion of S875 at 300 K, to first order (10⁻⁶/K)
| Run | Along a | Along b | Along c | Least principal value | Middle | Greatest |
| --- | --- | --- | --- | --- | --- | --- |
| Main | 22.2 | 18.8 | 20.4 | 17.5 | 21.2 | 22.7 |
| Repeated with other settings | 21.6 | 18.9 | 21.0 | 17.6 | 21.4 | 22.7 |

Against temperature
| T (K) | Volume expansion, first order (10⁻⁶/K) | Volume expansion, quasi-harmonic over volume (10⁻⁶/K) | Cp, first order (J/(g K)) | Bulk modulus, quasi-harmonic over volume (GPa) |
| --- | --- | --- | --- | --- |
| 100 | 51.9 | 54.0 | 0.200 | 19.6 |
| 200 | 59.7 | 64.0 | 0.230 | 18.9 |
| 300 | 61.4 | 68.2 | 0.238 | 18.1 |
| 400 | 62.0 | 71.5 | 0.242 | 17.3 |
| 600 | 62.5 | 78.0 | 0.247 | 15.7 |

Sources of the error bar on the first-order volume expansion of S875, added in quadrature
| Source | Arithmetic | Change (10⁻⁶/K) |
| --- | --- | --- |
| supercell, mesh and strain | 61.72 − 61.40 | 0.32 |
| the two theories | 68.17 − 61.40 | 6.77 |

Limits and warnings
No bar covers anharmonicity beyond the quasi-harmonic level or the functional's error.
In S875 41% of the rms force at 300 K isn't harmonic, so its values at that temperature and above are rough.
No separate long-range electric term is added to the phonons, so the splitting of longitudinal from transverse optical modes is missing at Γ and rough near it.
Values above room temperature assume that the phase survives.

Wall time and hardware
The relaxation and the phonons at rest, under strain and at each volume, with their tests, in the learned potential, for S875 (42 atoms in the cell): 10 s on one H100 and 20 CPU cores, both shared with up to five other calculations.
